# A comparison of methods: Na5Zn3CuSi3Se3Cl18 (part 1 of 2)

The nominal charges in Na5Zn3CuSi3Se3Cl18 are Na +1, Zn +2, Cu +1, Si +4, Se -2 and Cl -1.

VASP's OUTCAR for polymorph F1, relaxed in r2SCAN+D3(BJ)
  FREE ENERGIE OF THE ION-ELECTRON SYSTEM (eV)
  ---------------------------------------------------
  free  energy   TOTEN  =      -283.14600086 eV
  energy  without entropy=     -283.14600086  energy(sigma->0) =     -283.14600086
 Edisp (eV)   -3.22161
  in kB      -0.63729    -0.38507    -0.52934     0.02640    -0.01623    -0.01186
  external pressure =       -0.52 kB  Pullay stress =        0.00 kB
 VOLUME and BASIS-vectors are now :
 -----------------------------------------------------------------------------
  energy-cutoff  :      600.00
  volume of cell :      837.33
      direct lattice vectors                 reciprocal lattice vectors
     6.813689763 -0.000690261 -0.005570476     0.146793620  0.019958879  0.034541135
    -1.287124592  9.484490082 -0.010367627     0.000021581  0.105452794  0.013330038
    -2.827169423 -1.637835112 12.961351308     0.000063106  0.000092928  0.077177957
  length of vectors
     6.813692075  9.571434027 13.366825298     0.152117763  0.106291966  0.077178039

VASP's OUTCAR for polymorph F1, relaxed in r2SCAN+D4
  FREE ENERGIE OF THE ION-ELECTRON SYSTEM (eV)
  ---------------------------------------------------
  free  energy   TOTEN  =      -282.26151823 eV
  energy  without entropy=     -282.26151823  energy(sigma->0) =     -282.26151823
  Edisp (eV):   -2.29392
  in kB      -0.67143    -0.38836    -0.56155     0.01513    -0.00594    -0.03518
  external pressure =       -0.54 kB  Pullay stress =        0.00 kB
 VOLUME and BASIS-vectors are now :
 -----------------------------------------------------------------------------
  energy-cutoff  :      600.00
  volume of cell :      850.93
      direct lattice vectors                 reciprocal lattice vectors
     6.845725849 -0.003562532 -0.012838178     0.146151626  0.019890804  0.034514516
    -1.297159692  9.544473803 -0.007685496     0.000079376  0.104794124  0.013246155
    -2.853542148 -1.645022991 13.031347552     0.000144032  0.000081400  0.076779850
  length of vectors
     6.845738814  9.632220020 13.441161499     0.151483312  0.105628004  0.076780028

VASP's OUTCAR for polymorph F1, relaxed in r2SCAN+rVV10
  FREE ENERGIE OF THE ION-ELECTRON SYSTEM (eV)
  ---------------------------------------------------
  free  energy   TOTEN  =      -271.89766441 eV
  energy  without entropy=     -271.89766441  energy(sigma->0) =     -271.89766441
  in kB      -0.55664    -0.40877    -0.50616    -0.07528    -0.11285     0.01040
  external pressure =       -0.49 kB  Pullay stress =        0.00 kB
 VOLUME and BASIS-vectors are now :
 -----------------------------------------------------------------------------
  energy-cutoff  :      600.00
  volume of cell :      833.67
      direct lattice vectors                 reciprocal lattice vectors
     6.811001079  0.011934722 -0.001095185     0.146791500  0.020164275  0.034440983
    -1.302226981  9.454223332  0.015048614    -0.000183109  0.105726311  0.013382659
    -2.810685241 -1.642966370 12.941382412     0.000012635 -0.000121235  0.077258850
  length of vectors
     6.811011623  9.543498330 13.344611974     0.152120096  0.106570080  0.077258947

VASP's OUTCAR for polymorph S5, relaxed in r2SCAN+D3(BJ)
  FREE ENERGIE OF THE ION-ELECTRON SYSTEM (eV)
  ---------------------------------------------------
  free  energy   TOTEN  =      -282.96289333 eV
  energy  without entropy=     -282.96289333  energy(sigma->0) =     -282.96289333
 Edisp (eV)   -3.08727
  in kB      -0.56474    -0.62037    -0.46184    -0.00849    -0.03349    -0.00228
  external pressure =       -0.55 kB  Pullay stress =        0.00 kB
 VOLUME and BASIS-vectors are now :
 -----------------------------------------------------------------------------
  energy-cutoff  :      600.00
  volume of cell :      871.25
      direct lattice vectors                 reciprocal lattice vectors
     6.587235725 -0.002793795 -0.006140344     0.151836979  0.025969422  0.018471565
    -1.956249084 11.440056962 -0.003286786     0.000040534  0.087420149  0.003708736
    -1.322972729 -0.489969858 11.563742285     0.000080637  0.000038637  0.086488058
  length of vectors
     6.587239179 11.606111519 11.649483376     0.155145344  0.087498793  0.086488104

VASP's OUTCAR for polymorph S5, relaxed in r2SCAN+D4
  FREE ENERGIE OF THE ION-ELECTRON SYSTEM (eV)
  ---------------------------------------------------
  free  energy   TOTEN  =      -282.11098759 eV
  energy  without entropy=     -282.11098759  energy(sigma->0) =     -282.11098759
  Edisp (eV):   -2.19661
  in kB      -0.61797    -0.66198    -0.56836    -0.04353    -0.01119     0.01029
  external pressure =       -0.62 kB  Pullay stress =        0.00 kB
 VOLUME and BASIS-vectors are now :
 -----------------------------------------------------------------------------
  energy-cutoff  :      600.00
  volume of cell :      884.61
      direct lattice vectors                 reciprocal lattice vectors
     6.618586011 -0.003888348 -0.005241487     0.151119386  0.025854843  0.018339063
    -1.967436095 11.498370868  0.001590242     0.000053989  0.086977575  0.003649611
    -1.327560530 -0.487011325 11.626097710     0.000068123 -0.000000241  0.086021152
  length of vectors
     6.618589229 11.665476413 11.711778044     0.154408106  0.087054128  0.086021179

VASP's OUTCAR for polymorph S5, relaxed in r2SCAN+rVV10
  FREE ENERGIE OF THE ION-ELECTRON SYSTEM (eV)
  ---------------------------------------------------
  free  energy   TOTEN  =      -271.71094881 eV
  energy  without entropy=     -271.71094881  energy(sigma->0) =     -271.71094881
  in kB      -0.83200    -0.70808    -0.64143    -0.07362    -0.04472    -0.14498
  external pressure =       -0.73 kB  Pullay stress =        0.00 kB
 VOLUME and BASIS-vectors are now :
 -----------------------------------------------------------------------------
  energy-cutoff  :      600.00
  volume of cell :      868.19
      direct lattice vectors                 reciprocal lattice vectors
     6.580740039 -0.012849930 -0.004403016     0.152020861  0.025641369  0.018231956
    -1.927173213 11.426005843 -0.000433144     0.000173402  0.087549033  0.003660175
    -1.304321740 -0.480338599 11.551182414     0.000057953  0.000013057  0.086578311
  length of vectors
     6.580754058 11.587389970 11.634508822     0.155242475  0.087625682  0.086578331

VASP's OUTCAR for polymorph F2, relaxed in r2SCAN+D3(BJ)
  FREE ENERGIE OF THE ION-ELECTRON SYSTEM (eV)
  ---------------------------------------------------
  free  energy   TOTEN  =      -282.96886646 eV
  energy  without entropy=     -282.96886646  energy(sigma->0) =     -282.96886646
 Edisp (eV)   -3.10909
  in kB      -0.26649    -0.24137    -0.46487    -0.00496    -0.06876     0.01619
  external pressure =       -0.32 kB  Pullay stress =        0.00 kB
 VOLUME and BASIS-vectors are now :
 -----------------------------------------------------------------------------
  energy-cutoff  :      600.00
  volume of cell :      866.33
      direct lattice vectors                 reciprocal lattice vectors
     6.546871894  0.002243499  0.002878518     0.152766150 -0.012655300 -0.038916198
     0.947606785 11.470080511 -0.010151764    -0.000030677  0.087187489  0.001816952
     2.919556267 -0.239433030 11.538626291    -0.000038137  0.000079865  0.086676736
  length of vectors
     6.546872911 11.509161942 11.904664365     0.158152217  0.087206424  0.086676781

VASP's OUTCAR for polymorph F2, relaxed in r2SCAN+D4
  FREE ENERGIE OF THE ION-ELECTRON SYSTEM (eV)
  ---------------------------------------------------
  free  energy   TOTEN  =      -282.12034002 eV
  energy  without entropy=     -282.12034002  energy(sigma->0) =     -282.12034002
  Edisp (eV):   -2.22005
  in kB      -0.01781    -0.07244    -0.21478    -0.02283    -0.01844    -0.01182
  external pressure =       -0.10 kB  Pullay stress =        0.00 kB
 VOLUME and BASIS-vectors are now :
 -----------------------------------------------------------------------------
  energy-cutoff  :      600.00
  volume of cell :      879.22
      direct lattice vectors                 reciprocal lattice vectors
     6.577466781 -0.002051227  0.002751764     0.152046528 -0.012513409 -0.038759813
     0.944503951 11.537266691 -0.019659412     0.000026244  0.086676698  0.001880249
     2.933104125 -0.252249334 11.587383047    -0.000036063  0.000150029  0.086313158
  length of vectors
     6.577467676 11.575879962 11.955508163     0.157407291  0.086697093  0.086313296

VASP's OUTCAR for polymorph F2, relaxed in r2SCAN+rVV10
  FREE ENERGIE OF THE ION-ELECTRON SYSTEM (eV)
  ---------------------------------------------------
  free  energy   TOTEN  =      -271.71463685 eV
  energy  without entropy=     -271.71463685  energy(sigma->0) =     -271.71463685
  in kB      -0.62279    -0.52132    -0.57339    -0.11572    -0.01369     0.04706
  external pressure =       -0.57 kB  Pullay stress =        0.00 kB
 VOLUME and BASIS-vectors are now :
 -----------------------------------------------------------------------------
  energy-cutoff  :      600.00
  volume of cell :      864.22
      direct lattice vectors                 reciprocal lattice vectors
     6.547887782 -0.013231695 -0.010604889     0.152808381  0.012269819  0.038640952
    -0.920679453 11.456283256  0.003131891     0.000179253  0.087302271  0.001751021
    -2.896827355 -0.225253713 11.527234539     0.000140533 -0.000012432  0.086786149
  length of vectors
     6.547909739 11.493219153 11.887787182     0.158095139  0.087320014  0.086786264

VASP's OUTCAR for polymorph S20, relaxed in r2SCAN+D3(BJ)
  FREE ENERGIE OF THE ION-ELECTRON SYSTEM (eV)
  ---------------------------------------------------
  free  energy   TOTEN  =      -282.90257596 eV
  energy  without entropy=     -282.90257596  energy(sigma->0) =     -282.90257596
 Edisp (eV)   -3.10680
  in kB      -0.43259    -0.42989    -0.35334     0.02736    -0.03048    -0.00350
  external pressure =       -0.41 kB  Pullay stress =        0.00 kB
 VOLUME and BASIS-vectors are now :
 -----------------------------------------------------------------------------
  energy-cutoff  :      600.00
  volume of cell :      867.10
      direct lattice vectors                 reciprocal lattice vectors
     6.616187574 -0.006506700  0.003003269     0.151127515  0.001756002  0.041101314
    -0.127226867 10.801606047  0.006321942     0.000086050  0.092573403  0.010996742
    -3.282467384 -1.437972478 12.130907053    -0.000037460 -0.000048679  0.082418160
  length of vectors
     6.616191456 10.802357142 12.649160561     0.156626713  0.093224303  0.082418183

VASP's OUTCAR for polymorph S20, relaxed in r2SCAN+D4
  FREE ENERGIE OF THE ION-ELECTRON SYSTEM (eV)
  ---------------------------------------------------
  free  energy   TOTEN  =      -282.05223557 eV
  energy  without entropy=     -282.05223557  energy(sigma->0) =     -282.05223557
  Edisp (eV):   -2.21968
  in kB       0.26860     0.16973     0.36099     0.17493     0.00665     0.16607
  external pressure =        0.27 kB  Pullay stress =        0.00 kB
 VOLUME and BASIS-vectors are now :
 -----------------------------------------------------------------------------
  energy-cutoff  :      600.00
  volume of cell :      879.12
      direct lattice vectors                 reciprocal lattice vectors
     6.640591155 -0.012151165  0.022730656     0.150453673  0.001779958  0.040487075
    -0.136887185 10.867997505  0.030888780     0.000131547  0.091984397  0.010741925
    -3.257186041 -1.416115857 12.166258723    -0.000281432 -0.000236864  0.082091621
  length of vectors
     6.640641175 10.868903440 12.674087594     0.155816171  0.092609587  0.082092445

VASP's OUTCAR for polymorph S20, relaxed in r2SCAN+rVV10
  FREE ENERGIE OF THE ION-ELECTRON SYSTEM (eV)
  ---------------------------------------------------
  free  energy   TOTEN  =      -271.64066825 eV
  energy  without entropy=     -271.64066825  energy(sigma->0) =     -271.64066825
  in kB      -0.28350    -0.32519    -0.09809    -0.02741    -0.07601    -0.03296
  external pressure =       -0.24 kB  Pullay stress =        0.00 kB
 VOLUME and BASIS-vectors are now :
 -----------------------------------------------------------------------------
  energy-cutoff  :      600.00
  volume of cell :      864.01
      direct lattice vectors                 reciprocal lattice vectors
     6.604694485  0.012476854 -0.025992254     0.151563577  0.002025982  0.040642799
    -0.136898933 10.800362679 -0.027863343    -0.000132347  0.092615740  0.010827868
    -3.233331982 -1.422588313 12.128532310     0.000324507  0.000217112  0.082562183
  length of vectors
     6.604757415 10.801266208 12.632477557     0.156931385  0.093246638  0.082563106

VASP's OUTCAR for polymorph F3, relaxed in r2SCAN+D3(BJ)
  FREE ENERGIE OF THE ION-ELECTRON SYSTEM (eV)
  ---------------------------------------------------
  free  energy   TOTEN  =      -282.99868361 eV
  energy  without entropy=     -282.99868361  energy(sigma->0) =     -282.99868361
 Edisp (eV)   -3.11435
  in kB      -0.39077    -0.56802    -0.51003     0.04610    -0.04015     0.00631
  external pressure =       -0.49 kB  Pullay stress =        0.00 kB
 VOLUME and BASIS-vectors are now :
 -----------------------------------------------------------------------------
  energy-cutoff  :      600.00
  volume of cell :      864.71
      direct lattice vectors                 reciprocal lattice vectors
     6.498661405 -0.006756079 -0.002291720     0.153907162  0.020651841  0.022258715
    -1.547990739 11.534092978  0.002093717     0.000092579  0.086710664  0.006902178
    -1.545686652 -0.916792353 11.538208497     0.000030552 -0.000011633  0.086671736
  length of vectors
     6.498665321 11.637507488 11.677324640     0.156873719  0.086984987  0.086671742

VASP's OUTCAR for polymorph F3, relaxed in r2SCAN+D4
  FREE ENERGIE OF THE ION-ELECTRON SYSTEM (eV)
  ---------------------------------------------------
  free  energy   TOTEN  =      -282.13379374 eV
  energy  without entropy=     -282.13379374  energy(sigma->0) =     -282.13379374
  Edisp (eV):   -2.20386
  in kB      -0.61205    -0.81478    -0.72719     0.01723    -0.04053    -0.00449
  external pressure =       -0.72 kB  Pullay stress =        0.00 kB
 VOLUME and BASIS-vectors are now :
 -----------------------------------------------------------------------------
  energy-cutoff  :      600.00
  volume of cell :      880.49
      direct lattice vectors                 reciprocal lattice vectors
     6.537153435 -0.011903642  0.000755767     0.153006811  0.020635860  0.022016581
    -1.566220615 11.598548134  0.013462885     0.000156237  0.086230932  0.006766164
    -1.548685340 -0.908518302 11.614312768    -0.000010138 -0.000101299  0.086091385
  length of vectors
     6.537164317 11.703826172 11.752280326     0.155954009  0.086496121  0.086091445

VASP's OUTCAR for polymorph F3, relaxed in r2SCAN+rVV10
  FREE ENERGIE OF THE ION-ELECTRON SYSTEM (eV)
  ---------------------------------------------------
  free  energy   TOTEN  =      -271.74992424 eV
  energy  without entropy=     -271.74992424  energy(sigma->0) =     -271.74992424
  in kB      -0.76449    -0.88270    -0.80373    -0.03041    -0.07279    -0.06937
  external pressure =       -0.82 kB  Pullay stress =        0.00 kB
 VOLUME and BASIS-vectors are now :
 -----------------------------------------------------------------------------
  energy-cutoff  :      600.00
  volume of cell :      861.93
      direct lattice vectors                 reciprocal lattice vectors
     6.492708243 -0.008439120 -0.009433462     0.154077318  0.020367696  0.021963154
    -1.519662733 11.520335990 -0.022635190     0.000122647  0.086832433  0.006733876
    -1.525575952 -0.891959273 11.529482607     0.000126307  0.000187138  0.086765352
  length of vectors
     6.492720581 11.620156131 11.664130594     0.156961916  0.087093235  0.086765645

VASP's OUTCAR for polymorph S4, relaxed in r2SCAN+D3(BJ)
  FREE ENERGIE OF THE ION-ELECTRON SYSTEM (eV)
  ---------------------------------------------------
  free  energy   TOTEN  =      -282.90265994 eV
  energy  without entropy=     -282.90265994  energy(sigma->0) =     -282.90265994
 Edisp (eV)   -3.10703
  in kB      -0.23992    -0.14367    -0.12623     0.02333    -0.02266     0.00339
  external pressure =       -0.17 kB  Pullay stress =        0.00 kB
 VOLUME and BASIS-vectors are now :
 -----------------------------------------------------------------------------
  energy-cutoff  :      600.00
  volume of cell :      867.77
      direct lattice vectors                 reciprocal lattice vectors
     7.108874116  0.009017701 -0.004907873     0.140661718  0.016904749  0.020148284
    -1.364390260 11.353453678 -0.000486790    -0.000086941  0.088070016  0.035888840
    -1.013352589 -4.382178657 10.751265460     0.000064207  0.000011704  0.093023129
  length of vectors
     7.108881529 11.435141951 11.654187327     0.143099415  0.095101757  0.093023152

VASP's OUTCAR for polymorph S4, relaxed in r2SCAN+D4
  FREE ENERGIE OF THE ION-ELECTRON SYSTEM (eV)
  ---------------------------------------------------
  free  energy   TOTEN  =      -282.09171502 eV
  energy  without entropy=     -282.09171502  energy(sigma->0) =     -282.09171502
  Edisp (eV):   -2.25924
  in kB       0.19683     0.14479     0.15750     0.05280    -0.01333     0.02002
  external pressure =        0.17 kB  Pullay stress =        0.00 kB
 VOLUME and BASIS-vectors are now :
 -----------------------------------------------------------------------------
  energy-cutoff  :      600.00
  volume of cell :      883.26
      direct lattice vectors                 reciprocal lattice vectors
     7.138718069 -0.004302084 -0.002936886     0.140100699  0.018576322  0.020250094
    -1.516041357 11.431533345  0.002104175     0.000067149  0.087479778  0.035076318
    -0.989152385 -4.339343113 10.824146214     0.000038000 -0.000011965  0.092384715
  length of vectors
     7.138719970 11.531623495 11.703438057     0.142770276  0.094250008  0.092384724

VASP's OUTCAR for polymorph S4, relaxed in r2SCAN+rVV10
  FREE ENERGIE OF THE ION-ELECTRON SYSTEM (eV)
  ---------------------------------------------------
  free  energy   TOTEN  =      -271.63221724 eV
  energy  without entropy=     -271.63221724  energy(sigma->0) =     -271.63221724
  in kB      -1.82565    -1.72274    -1.60836     0.05321    -0.05997    -0.11889
  external pressure =       -1.72 kB  Pullay stress =        0.00 kB
 VOLUME and BASIS-vectors are now :
 -----------------------------------------------------------------------------
  energy-cutoff  :      600.00
  volume of cell :      873.57
      direct lattice vectors                 reciprocal lattice vectors
     7.120934737  0.029065196 -0.019091649     0.140411708  0.017617359  0.019624299
    -1.427709064 11.389894872 -0.009824453    -0.000262572  0.087795023  0.035723379
    -0.955302090 -4.386298850 10.772899458     0.000248597  0.000111287  0.092892877
  length of vectors
     7.121019646 11.479031095 11.670800419     0.142866834  0.094784993  0.092893276

VASP's OUTCAR for polymorph S16, relaxed in r2SCAN+D3(BJ)
  FREE ENERGIE OF THE ION-ELECTRON SYSTEM (eV)
  ---------------------------------------------------
  free  energy   TOTEN  =      -282.87876634 eV
  energy  without entropy=     -282.87876634  energy(sigma->0) =     -282.87876634
 Edisp (eV)   -3.09316
  in kB      -0.36479    -0.37574    -0.57317    -0.00535     0.04724     0.04492
  external pressure =       -0.44 kB  Pullay stress =        0.00 kB
 VOLUME and BASIS-vectors are now :
 -----------------------------------------------------------------------------
  energy-cutoff  :      600.00
  volume of cell :      870.55
      direct lattice vectors                 reciprocal lattice vectors
     7.042811630  0.003544393 -0.000505844     0.141983970  0.013105202  0.025321228
    -1.037348748 11.257402859 -0.009621977    -0.000042078  0.088857983  0.036766154
    -1.539271253 -4.545361539 10.983658623     0.000006502  0.000078446  0.091077719
  length of vectors
     7.042812540 11.305100802 11.986259811     0.144818365  0.096163886  0.091077753

VASP's OUTCAR for polymorph S16, relaxed in r2SCAN+D4
  FREE ENERGIE OF THE ION-ELECTRON SYSTEM (eV)
  ---------------------------------------------------
  free  energy   TOTEN  =      -282.06073402 eV
  energy  without entropy=     -282.06073402  energy(sigma->0) =     -282.06073402
  Edisp (eV):   -2.22216
  in kB       0.14937     0.31392     0.09281    -0.10981     0.10945    -0.06649
  external pressure =        0.19 kB  Pullay stress =        0.00 kB
 VOLUME and BASIS-vectors are now :
 -----------------------------------------------------------------------------
  energy-cutoff  :      600.00
  volume of cell :      895.02
      direct lattice vectors                 reciprocal lattice vectors
     7.083531858 -0.062481679  0.020852267     0.141224600  0.014130765  0.024647577
    -1.148895028 11.429326321  0.030312100     0.000665097  0.087465212  0.036146483
    -1.472339640 -4.554221865 11.047139193    -0.000268397 -0.000266667  0.090375467
  length of vectors
     7.083838109 11.486965603 12.039435417     0.144054050  0.094642347  0.090376259

VASP's OUTCAR for polymorph S16, relaxed in r2SCAN+rVV10
  FREE ENERGIE OF THE ION-ELECTRON SYSTEM (eV)
  ---------------------------------------------------
  free  energy   TOTEN  =      -271.61304432 eV
  energy  without entropy=     -271.61304432  energy(sigma->0) =     -271.61304432
  in kB      -1.19754    -1.21912    -1.44376    -0.04530    -0.00337    -0.01034
  external pressure =       -1.29 kB  Pullay stress =        0.00 kB
 VOLUME and BASIS-vectors are now :
 -----------------------------------------------------------------------------
  energy-cutoff  :      600.00
  volume of cell :      872.37
      direct lattice vectors                 reciprocal lattice vectors
     7.047465061  0.032133256 -0.008221605     0.141861406  0.013791100  0.025111666
    -1.095051353 11.257750281  0.003534898    -0.000362020  0.088780966  0.036671246
    -1.503698208 -4.546182935 10.991449256     0.000106229 -0.000018237  0.090986803
  length of vectors
     7.047543113 11.310883756 11.989196984     0.144725426  0.096057125  0.090986867

VASP's OUTCAR for polymorph S13, relaxed in r2SCAN+D3(BJ)
  FREE ENERGIE OF THE ION-ELECTRON SYSTEM (eV)
  ---------------------------------------------------
  free  energy   TOTEN  =      -282.94302561 eV
  energy  without entropy=     -282.94302561  energy(sigma->0) =     -282.94302561
 Edisp (eV)   -3.20123
  in kB      -0.53158    -0.51568    -0.61717    -0.01832    -0.01712    -0.01080
  external pressure =       -0.55 kB  Pullay stress =        0.00 kB
 VOLUME and BASIS-vectors are now :
 -----------------------------------------------------------------------------
  energy-cutoff  :      600.00
  volume of cell :      843.03
      direct lattice vectors                 reciprocal lattice vectors
     9.453063216  0.006906726 -0.001036318     0.105823477 -0.050298615  0.008314789
     4.375401334  9.206333417  0.005488624    -0.000084250  0.108687237 -0.044147706
     1.110151857  3.937937338  9.692689315     0.000011362 -0.000066923  0.103196429
  length of vectors
     9.453065796 10.193171339 10.520837123     0.117463588  0.117311306  0.103196452

VASP's OUTCAR for polymorph S13, relaxed in r2SCAN+D4
  FREE ENERGIE OF THE ION-ELECTRON SYSTEM (eV)
  ---------------------------------------------------
  free  energy   TOTEN  =      -282.05984783 eV
  energy  without entropy=     -282.05984783  energy(sigma->0) =     -282.05984783
  Edisp (eV):   -2.30391
  in kB       1.40425     1.45520     1.42215     0.04010     0.09077     0.04860
  external pressure =        1.43 kB  Pullay stress =        0.00 kB
 VOLUME and BASIS-vectors are now :
 -----------------------------------------------------------------------------
  energy-cutoff  :      600.00
  volume of cell :      847.41
      direct lattice vectors                 reciprocal lattice vectors
     9.462272565  0.002716723  0.007948150     0.105690297 -0.049990300  0.008229920
     4.375578898  9.252728055  0.010986207     0.000006090  0.108125845 -0.044208737
     1.118699486  3.959506135  9.684324693    -0.000086749 -0.000081633  0.103303050
  length of vectors
     9.462276293 10.235174051 10.522134866     0.117205804  0.116814429  0.103303118

VASP's OUTCAR for polymorph S13, relaxed in r2SCAN+rVV10
  FREE ENERGIE OF THE ION-ELECTRON SYSTEM (eV)
  ---------------------------------------------------
  free  energy   TOTEN  =      -271.69146902 eV
  energy  without entropy=     -271.69146902  energy(sigma->0) =     -271.69146902
  in kB      -0.72532    -0.64591    -0.62872     0.01594     0.05632    -0.08541
  external pressure =       -0.67 kB  Pullay stress =        0.00 kB
 VOLUME and BASIS-vectors are now :
 -----------------------------------------------------------------------------
  energy-cutoff  :      600.00
  volume of cell :      840.39
      direct lattice vectors                 reciprocal lattice vectors
     9.443744595 -0.020564094 -0.015677611     0.105793481 -0.050520716  0.008006538
     4.384418188  9.182885502  0.010378218     0.000164169  0.108869477 -0.043912056
     1.131842898  3.905244850  9.686355387     0.000171054 -0.000198415  0.103298012
  length of vectors
     9.443779998 10.175884074 10.505117151     0.117510459  0.117391902  0.103298344

VASP's OUTCAR for polymorph S7, relaxed in r2SCAN+D3(BJ)
  FREE ENERGIE OF THE ION-ELECTRON SYSTEM (eV)
  ---------------------------------------------------
  free  energy   TOTEN  =      -282.98467941 eV
  energy  without entropy=     -282.98467941  energy(sigma->0) =     -282.98467941
 Edisp (eV)   -3.09187
  in kB      -0.25995    -0.41859    -0.30634     0.00821     0.05596    -0.00713
  external pressure =       -0.33 kB  Pullay stress =        0.00 kB
 VOLUME and BASIS-vectors are now :
 -----------------------------------------------------------------------------
  energy-cutoff  :      600.00
  volume of cell :      871.83
      direct lattice vectors                 reciprocal lattice vectors
     6.434128242  0.003220962  0.000919911     0.155439729 -0.034162190 -0.009906157
     2.524434260 11.487378188 -0.003696568    -0.000042636  0.087059305 -0.006619348
     0.949029956  0.897398162 11.796690403    -0.000012135  0.000029945  0.084768237
  length of vectors
     6.434129113 11.761489686 11.868777772     0.159457507  0.087310596  0.084768243

VASP's OUTCAR for polymorph S7, relaxed in r2SCAN+D4
  FREE ENERGIE OF THE ION-ELECTRON SYSTEM (eV)
  ---------------------------------------------------
  free  energy   TOTEN  =      -282.13390354 eV
  energy  without entropy=     -282.13390354  energy(sigma->0) =     -282.13390354
  Edisp (eV):   -2.20927
  in kB      -0.14003    -0.18279    -0.01418     0.01818     0.04327    -0.05650
  external pressure =       -0.11 kB  Pullay stress =        0.00 kB
 VOLUME and BASIS-vectors are now :
 -----------------------------------------------------------------------------
  energy-cutoff  :      600.00
  volume of cell :      883.07
      direct lattice vectors                 reciprocal lattice vectors
     6.477559504  0.008118130  0.002529055     0.154425807 -0.034143750 -0.009951446
     2.550172666 11.537382828 -0.011761197    -0.000106094  0.086691552 -0.006541312
     0.959055991  0.892960209 11.818783609    -0.000033151  0.000093575  0.084606696
  length of vectors
     6.477565085 11.815867360 11.891207354     0.158468157  0.086938054  0.084606754

VASP's OUTCAR for polymorph S7, relaxed in r2SCAN+rVV10
  FREE ENERGIE OF THE ION-ELECTRON SYSTEM (eV)
  ---------------------------------------------------
  free  energy   TOTEN  =      -271.71492226 eV
  energy  without entropy=     -271.71492226  energy(sigma->0) =     -271.71492226
  in kB      -0.65245    -0.86751    -0.67715     0.02137     0.03741    -0.04136
  external pressure =       -0.73 kB  Pullay stress =        0.00 kB
 VOLUME and BASIS-vectors are now :
 -----------------------------------------------------------------------------
  energy-cutoff  :      600.00
  volume of cell :      871.02
      direct lattice vectors                 reciprocal lattice vectors
     6.434467807  0.000348701  0.011285604     0.155431603 -0.034107933 -0.009547769
     2.518230689 11.479706908 -0.014290820     0.000007197  0.087100200 -0.006794810
     0.926212646  0.919845510 11.792146387    -0.000148746  0.000138199  0.084803107
  length of vectors
     6.434477714 11.752674621 11.864177259     0.159416104  0.087364835  0.084803350

VASP's OUTCAR for polymorph S10, relaxed in r2SCAN+D3(BJ)
  FREE ENERGIE OF THE ION-ELECTRON SYSTEM (eV)
  ---------------------------------------------------
  free  energy   TOTEN  =      -282.97537560 eV
  energy  without entropy=     -282.97537560  energy(sigma->0) =     -282.97537560
 Edisp (eV)   -3.19006
  in kB      -0.38324    -0.27185    -0.52643    -0.00528     0.05098     0.08045
  external pressure =       -0.39 kB  Pullay stress =        0.00 kB
 VOLUME and BASIS-vectors are now :
 -----------------------------------------------------------------------------
  energy-cutoff  :      600.00
  volume of cell :      845.54
      direct lattice vectors                 reciprocal lattice vectors
     6.719943365 -0.005841298 -0.001456212     0.148821877  0.006392855  0.025572850
    -0.431680117 10.028946292  0.005077320     0.000089408  0.099708828  0.012627141
    -2.087733438 -1.586999305 12.546347524     0.000017237 -0.000039609  0.079702330
  length of vectors
     6.719946062 10.038233770 12.817489376     0.151138315  0.100505239  0.079702341

VASP's OUTCAR for polymorph S10, relaxed in r2SCAN+D4
  FREE ENERGIE OF THE ION-ELECTRON SYSTEM (eV)
  ---------------------------------------------------
  free  energy   TOTEN  =      -282.10027245 eV
  energy  without entropy=     -282.10027245  energy(sigma->0) =     -282.10027245
  Edisp (eV):   -2.26298
  in kB      -0.72319    -0.59567    -0.77602     0.00207     0.05974     0.07084
  external pressure =       -0.70 kB  Pullay stress =        0.00 kB
 VOLUME and BASIS-vectors are now :
 -----------------------------------------------------------------------------
  energy-cutoff  :      600.00
  volume of cell :      862.37
      direct lattice vectors                 reciprocal lattice vectors
     6.753353089 -0.006263288 -0.016983833     0.148145029  0.006334051  0.025672323
    -0.434411012 10.085808755  0.018377779     0.000123103  0.099131935  0.012392233
    -2.126989676 -1.580449857 12.663972448     0.000198501 -0.000135364  0.078980610
  length of vectors
     6.753377349 10.095176517 12.938241959     0.150486338  0.099903569  0.078980976
